# Thermal conductivity of the lattice: Sr6Eu3Mn2CoCl24, polymorph S970

The nominal charges in Sr6Eu3Mn2CoCl24 are Sr +2, Eu +2, Mn +2, Co +2 and Cl -1.

Thermal conductivity of the lattice of polymorph S970, from three-phonon and isotope scattering in the learned potential (phono3py, relaxation times, with the terms between branches)
| T (K) | Mean over directions (W/(m K)) | Share from coherence between branches |
| --- | --- | --- |
| 100 | 0.805 | 26% |
| 200 | 0.596 | 54% |
| 300 | 0.537 | 66% |
| 600 | 0.470 | 81% |
| 900 | 0.440 | 86% |

At 300 K, in W/(m K)
| Mean | Error bar | Along a | Along b | Along c | Mean with 30 nm grains |
| --- | --- | --- | --- | --- | --- |
| 0.54 | ±0.07 | 0.536 | 0.517 | 0.555 | 0.501 |

Sources of the error bar of S970, added in quadrature
| Source | Arithmetic | Change (W/(m K)) |
| --- | --- | --- |
| Mesh, carried on to an endless one | (0.537 − 0.508)/(∛(144/48) − 1) | 0.066 |
| Range of the constants | 0.512 − 0.508 | 0.004 |

Diffusivity κ/C and effusivity √(κC) of S970, from the mean conductivity and the harmonic heat capacity
| T (K) | κ (W/(m K)) | C (MJ/(m³ K)) | Diffusivity (mm²/s) | Effusivity (W √s/(m² K)) |
| --- | --- | --- | --- | --- |
| 100 | 0.805 | 1.16 | 0.694 | 970 |
| 300 | 0.537 | 1.60 | 0.336 | 930 |
| 600 | 0.470 | 1.66 | 0.284 | 880 |

The modes of S970 at 300 K, with medians weighted by the heat carried as particles
| Median frequency (THz) | Speed (km/s) | Lifetime (ps) | Mean free path (nm) |
| --- | --- | --- | --- |
| 0.9 | 1.71 | 3.2 | 5.6 |

Anharmonicity of S970
| T (K) | Width ÷ frequency, capped at 100%, mean by heat capacity | Heat capacity in overdamped modes | Anharmonic share of the rms force |
| --- | --- | --- | --- |
| 100 | 1.7% | 0.0% | 21% |
| 300 | 5.3% | 0.0% | 32% |
| 600 | 10.6% | 0.0% | 53% |

Limits and warnings
The bar is the mean's alone, and covers the mesh and the range of the third-order constants, but those constants weren't tested against DFT for S970. It doesn't cover the harmonic supercell's size, four-phonon scattering, the shift of frequencies with temperature or defects, which may matter more.
The potential has no spins, so magnetic order, its heat capacity and its coupling to the lattice are left out.
In S970 53% of the rms force at 600 K isn't harmonic, so its values at that temperature and above are rough.
No separate long-range electric term is added to the phonons, so the splitting of longitudinal from transverse optical modes is missing at Γ and rough near it.
The values are for a perfect crystal, and assume that the phase survives at each temperature.

Wall time and hardware
The test of anharmonicity, the third-order constants and phono3py's three runs, in the learned potential, for S970 (36 atoms in the cell): 937 s on one H100 and 20 CPU cores, both shared with up to five other calculations.


